# Searches of neighbouring compositions: Ti2Si3Se9O

DFT here is VASP in r²SCAN+rVV10. “The potential” is a learned interatomic potential.

Ti3Si5Se15O, as DFT relaxed it:
P1; a 7.023, b 7.023, c 28.114, α 90.8, β 92.9, γ 119.0
Ti 0.944 0.917 0.759
Ti 0.034 0.929 0.991
Ti 0.444 0.905 0.759
Ti 0.430 0.404 0.759
Ti 0.534 0.429 0.991
Ti 0.931 0.417 0.758
Si 0.083 0.536 0.294
Si 0.478 0.967 0.953
Si 0.133 0.065 0.455
Si 0.987 0.588 0.207
Si 0.544 0.700 0.546
Si 0.583 0.036 0.295
Si 0.093 0.389 0.028
Si 0.633 0.565 0.455
Si 0.487 0.088 0.208
Si 0.044 0.200 0.546
Se 0.434 0.575 0.062
Se 0.224 0.012 0.531
Se 0.454 0.752 0.471
Se 0.283 0.092 0.813
Se 0.650 0.293 0.920
Se 0.086 0.731 0.704
Se 0.895 0.712 0.273
Se 0.905 0.583 0.041
Se 0.251 0.515 0.592
Se 0.927 0.748 0.409
Se 0.288 0.590 0.813
Se 0.664 0.774 0.939
Se 0.208 0.845 0.156
Se 0.587 0.734 0.704
Se 0.408 0.732 0.339
Se 0.922 0.064 0.062
Se 0.724 0.512 0.531
Se 0.954 0.252 0.470
Se 0.787 0.588 0.813
Se 0.136 0.778 0.921
Se 0.590 0.234 0.704
Se 0.396 0.213 0.273
Se 0.426 0.056 0.028
Se 0.751 0.015 0.592
Se 0.427 0.248 0.409
Se 0.784 0.087 0.813
Se 0.143 0.302 0.953
Se 0.707 0.341 0.156
Se 0.091 0.230 0.704
Se 0.910 0.232 0.338
O 0.114 0.479 0.239
O 0.612 0.977 0.239
Ti has 6 Se at 2.46–2.63 Å; Si has 4 Se/O at 1.66–2.34 Å.

The relaxation of Ti3Si5Se15O on the coarser k-mesh, printed by the script:
step   energy/eV  volume/Å³  force/(eV/Å)  pressure/GPa  cycles
   1  -654.42224   1180.189        0.2591         1.088      36
   2   -654.4761    1199.68        0.2583         0.727      18
   3  -654.55547   1213.756        0.1865         0.078      18
   4  -654.56385   1214.286        0.0947         -0.05      25
   5  -654.56679   1213.129        0.0238          0.02      27
   6  -655.38689   1213.129         0.333        -0.101      24
   7  -655.37585   1194.159        0.3191         0.217      12
   8  -655.44557   1210.355        0.0623         0.076      15
   9  -655.44819   1210.455        0.0166         0.039      20

VASP's OSZICAR for Ti3Si5Se15O, on the final 6×6×2 k-mesh:
       N       E                     dE             d eps       ncg     rms          rms(c)
DAV:   1    -0.662773705339E+03   -0.66277E+03   -0.38439E+01 27576   0.302E+01    0.197E+01
DAV:   2    -0.822786644598E+03   -0.16001E+03   -0.46437E+02 30564   0.111E+02    0.877E+01
DAV:   3    -0.669763121451E+03    0.15302E+03   -0.38104E+02 30516   0.101E+02    0.209E+01
DAV:   4    -0.661575659413E+03    0.81875E+01   -0.25521E+01 28824   0.206E+01    0.147E+01
DAV:   5    -0.657390943616E+03    0.41847E+01   -0.91099E+00 30828   0.114E+01    0.935E+00
DAV:   6    -0.656170749673E+03    0.12202E+01   -0.38518E+00 32364   0.796E+00    0.491E+00
DAV:   7    -0.655842634328E+03    0.32812E+00   -0.13674E+00 30900   0.544E+00    0.254E+00
DAV:   8    -0.655938951425E+03   -0.96317E-01   -0.16827E+00 28824   0.558E+00    0.404E+00
DAV:   9    -0.655634881951E+03    0.30407E+00   -0.23675E-01 30612   0.270E+00    0.246E+00
DAV:  10    -0.655542811061E+03    0.92071E-01   -0.14638E-01 31788   0.194E+00    0.134E+00
DAV:  11    -0.655518821141E+03    0.23990E-01   -0.34091E-02 31128   0.111E+00    0.120E+00
DAV:  12    -0.655481887772E+03    0.36933E-01   -0.23420E-02 31632   0.103E+00    0.911E-01
DAV:  13    -0.655456173627E+03    0.25714E-01   -0.42708E-02 30816   0.130E+00    0.259E-01
DAV:  14    -0.655456433943E+03   -0.26032E-03   -0.28482E-02 29232   0.505E-01    0.228E-01
DAV:  15    -0.655453939761E+03    0.24942E-02   -0.43002E-03 29544   0.467E-01    0.124E-01
DAV:  16    -0.655453884880E+03    0.54881E-04   -0.42886E-03 29064   0.247E-01    0.588E-02
DAV:  17    -0.655453834586E+03    0.50294E-04   -0.68874E-04 29748   0.128E-01    0.421E-02
DAV:  18    -0.655453767028E+03    0.67558E-04   -0.50232E-04 27852   0.128E-01    0.283E-02
DAV:  19    -0.655453781219E+03   -0.14191E-04   -0.27638E-04 25884   0.541E-02    0.157E-02
DAV:  20    -0.655453783263E+03   -0.20439E-05   -0.13657E-05 16404   0.311E-02
   1 F= -.65545378E+03 E0= -.65544813E+03  d E =-.113162E-01

Ti3Si4Se13O, as DFT relaxed it:
Cm; a 14.304, b 3.575, c 19.876, α 90.0, β 91.7, γ 90.0
Ti 2a 0.415 0.000 0.906
Ti 2a 0.245 0.000 0.178
Ti 2a 0.334 0.500 0.044
Si 2a 0.094 0.500 0.762
Si 2a 0.452 0.000 0.642
Si 2a 0.028 0.500 0.470
Si 2a 0.152 0.500 0.313
Se 2a 0.355 0.500 0.835
Se 2a 0.485 0.500 0.997
Se 2a 0.084 0.500 0.874
Se 2a 0.354 0.500 0.623
Se 2a 0.183 0.000 0.727
Se 2a 0.438 0.500 0.434
Se 2a 0.082 0.500 0.577
Se 2a 0.073 0.000 0.263
Se 2a 0.175 0.500 0.425
Se 2a 0.167 0.500 0.112
Se 2a 0.297 0.500 0.271
Se 2a 0.260 0.000 0.974
Se 2a 0.398 0.000 0.134
O 2a 0.494 0.000 0.719
Ti has 5 or 6 Se at 2.37–2.78 Å; Si has 4 Se/O at 1.62–2.33 Å.

The relaxation of Ti3Si4Se13O on the coarser k-mesh, printed by the script:
step   energy/eV  volume/Å³  force/(eV/Å)  pressure/GPa  cycles
   1  -289.09229    493.474        0.1822         1.145      22
   2  -289.12316    503.393        0.1868         0.655      25
   3  -289.15254    508.874        0.0477         0.042      14
   4  -289.15361    508.061        0.0101         0.044      14

VASP's OSZICAR for Ti3Si4Se13O, on the final 7×3×2 k-mesh:
       N       E                     dE             d eps       ncg     rms          rms(c)
DAV:   1    -0.290237377174E+03   -0.29024E+03   -0.58927E+00  7136   0.199E+01    0.591E+00
DAV:   2    -0.290929744911E+03   -0.69237E+00   -0.85423E+00  7216   0.251E+01    0.137E+01
DAV:   3    -0.289393658111E+03    0.15361E+01   -0.27035E+01  6936   0.285E+01    0.339E+00
DAV:   4    -0.289469370008E+03   -0.75712E-01   -0.58616E-01  7456   0.665E+00    0.247E+00
DAV:   5    -0.289393321886E+03    0.76048E-01   -0.15610E-01  7576   0.278E+00    0.148E+00
DAV:   6    -0.289349334460E+03    0.43987E-01   -0.11515E-01  7744   0.345E+00    0.475E-01
DAV:   7    -0.289353065872E+03   -0.37314E-02   -0.67130E-02  6880   0.142E+00    0.315E-01
DAV:   8    -0.289351394400E+03    0.16715E-02   -0.49425E-03  7496   0.579E-01    0.208E-01
DAV:   9    -0.289350441541E+03    0.95286E-03   -0.44675E-03  7032   0.443E-01    0.469E-02
DAV:  10    -0.289350692827E+03   -0.25129E-03   -0.25547E-03  6608   0.211E-01    0.386E-02
DAV:  11    -0.289350683055E+03    0.97720E-05   -0.14211E-04  7216   0.856E-02    0.290E-02
DAV:  12    -0.289350686056E+03   -0.30014E-05   -0.87584E-05  6592   0.557E-02    0.714E-03
DAV:  13    -0.289350688569E+03   -0.25133E-05   -0.17662E-05  4080   0.242E-02
   1 F= -.28935069E+03 E0= -.28935069E+03  d E =-.248155E-05

Ti2Si4Se11O, as DFT relaxed it:
P1; a 6.341, b 10.944, c 13.858, α 66.9, β 77.4, γ 88.1
Ti 0.574 0.776 0.000
Ti 0.507 0.126 0.008
Ti 0.066 0.272 0.006
Ti 0.013 0.630 0.000
Si 0.018 0.599 0.713
Si 0.035 0.336 0.290
Si 0.507 0.768 0.713
Si 0.559 0.136 0.295
Si 0.519 0.100 0.714
Si 0.615 0.781 0.290
Si 0.004 0.267 0.716
Si 0.057 0.629 0.284
Se 0.920 0.160 0.898
Se 0.655 0.241 0.113
Se 0.919 0.836 0.877
Se 0.666 0.570 0.126
Se 0.910 0.499 0.895
Se 0.675 0.901 0.110
Se 0.872 0.799 0.641
Se 0.680 0.266 0.369
Se 0.369 0.300 0.644
Se 0.884 0.474 0.639
Se 0.193 0.138 0.368
Se 0.423 0.661 0.894
Se 0.165 0.745 0.105
Se 0.414 0.334 0.885
Se 0.162 0.065 0.131
Se 0.411 0.002 0.895
Se 0.167 0.406 0.111
Se 0.389 0.976 0.638
Se 0.266 0.689 0.378
Se 0.380 0.641 0.638
Se 0.673 0.923 0.372
Se 0.880 0.145 0.637
O 0.057 0.467 0.320
O 0.807 0.674 0.316
Ti has 6 Se at 2.39–2.68 Å; Si has 4 Se/O at 1.64–2.33 Å.

The relaxation of Ti2Si4Se11O on the coarser k-mesh, printed by the script:
step   energy/eV  volume/Å³  force/(eV/Å)  pressure/GPa  cycles
   1  -483.91585    842.665        0.1153         1.126      11
   2  -483.97508    859.619        0.1107         0.594      14
   3  -484.00129     868.49        0.0384         0.042      13
   4  -484.24037     868.49         0.094        -0.051      12
   5  -484.22863    851.219        0.0952          0.41      14
   6  -484.24942     862.45        0.0525         0.034      14
   7   -484.2531    862.054        0.0148         0.053      13

VASP's OSZICAR for Ti2Si4Se11O, on the final 4×3×2 k-mesh:
       N       E                     dE             d eps       ncg     rms          rms(c)
DAV:   1    -0.485024228329E+03   -0.48502E+03   -0.72806E+00  7592   0.177E+01    0.656E+00
DAV:   2    -0.485088060988E+03   -0.63833E-01   -0.18968E+00  7688   0.194E+01    0.785E+00
DAV:   3    -0.484257791654E+03    0.83027E+00   -0.60980E-01  7184   0.169E+01    0.322E+00
DAV:   4    -0.484299934505E+03   -0.42143E-01   -0.27818E-01  8032   0.499E+00    0.200E+00
DAV:   5    -0.484264283302E+03    0.35651E-01   -0.11566E-01  7840   0.321E+00    0.683E-01
DAV:   6    -0.484252717783E+03    0.11566E-01   -0.34574E-02  7856   0.184E+00    0.316E-01
DAV:   7    -0.484253569369E+03   -0.85159E-03   -0.12098E-02  7800   0.661E-01    0.212E-01
DAV:   8    -0.484253101835E+03    0.46753E-03   -0.10608E-03  7888   0.407E-01    0.628E-02
DAV:   9    -0.484253088790E+03    0.13045E-04   -0.56521E-04  7208   0.115E-01    0.268E-02
DAV:  10    -0.484253093916E+03   -0.51257E-05   -0.69175E-05  5592   0.479E-02
   1 F= -.48425309E+03 E0= -.48425309E+03  d E =-.132770E-50

SiO2, as DFT relaxed it:
P3221; a 4.863, b 4.863, c 5.373, α 90.0, β 90.0, γ 120.0
Si 3a 0.000 0.464 0.333
O 6c 0.132 0.722 0.556
Si has 4 O at 1.61–1.62 Å.

The relaxation of SiO2 on the coarser k-mesh, printed by the script:
step  energy/eV  volume/Å³  force/(eV/Å)  pressure/GPa  cycles
   1  -88.07695    113.867        0.0463        -0.839       9
   2  -88.09082    111.604        0.0394        -0.393      10
   3  -88.09409    109.808         0.026        -0.094      11
   4  -88.09419    110.044        0.0043         0.047      11

VASP's OSZICAR for SiO2, on the final 6×6×4 k-mesh:
       N       E                     dE             d eps       ncg     rms          rms(c)
DAV:   1    -0.881261373196E+02   -0.88126E+02   -0.13329E+00  2960   0.824E+00    0.309E+00
DAV:   2    -0.880983415840E+02    0.27796E-01   -0.99596E-02  3472   0.250E+00    0.250E+00
DAV:   3    -0.880947841022E+02    0.35575E-02   -0.27158E-02  3616   0.875E-01    0.635E-01
DAV:   4    -0.880943534854E+02    0.43062E-03   -0.31748E-03  3808   0.584E-01    0.208E-01
DAV:   5    -0.880942916375E+02    0.61848E-04   -0.31457E-04  3312   0.106E-01    0.732E-02
DAV:   6    -0.880943039136E+02   -0.12276E-04   -0.28413E-05  3408   0.326E-02    0.492E-02
DAV:   7    -0.880943063317E+02   -0.24180E-05   -0.53708E-06  2640   0.245E-02
   1 F= -.88094306E+02 E0= -.88094306E+02  d E =-.463339E-27

The lowest states of the two searches for Ti4Si5Se16O2, in the potential:
group  atoms  Å³/atom  meV/atom
P1        54    22.55       0.0
P1        54    22.65       1.2
P1        54    22.65       2.7
P1        54    22.33       4.2
P1        54    22.67       4.9
P1        54    22.55       5.1
P1        27    22.95      15.0
P1        27    23.13      16.5
P1        54    23.07      26.2
P1        27    23.07      26.4
P1        54    22.88      28.7
P1        27    22.91      29.5

The lowest of them:
P1; a 9.849, b 10.189, c 13.569, α 111.8, β 99.3, γ 98.1
Ti 0.927 0.276 0.020
Ti 0.551 0.038 0.999
Ti 0.243 0.178 0.001
Ti 0.888 0.581 0.995
Ti 0.577 0.372 0.010
Ti 0.231 0.509 0.996
Ti 0.548 0.695 0.000
Ti 0.220 0.834 0.977
Si 0.169 0.342 0.493
Si 0.824 0.368 0.493
Si 0.472 0.375 0.497
Si 0.157 0.692 0.495
Si 0.807 0.706 0.509
Si 0.503 0.673 0.500
Si 0.145 0.042 0.484
Si 0.832 0.894 0.000
Si 0.822 0.030 0.499
Si 0.479 0.024 0.505
Se 0.072 0.571 0.869
Se 0.965 0.302 0.370
Se 0.199 0.579 0.617
Se 0.087 0.214 0.136
Se 0.728 0.668 0.872
Se 0.606 0.302 0.373
Se 0.849 0.595 0.624
Se 0.725 0.297 0.130
Se 0.408 0.459 0.875
Se 0.381 0.067 0.119
Se 0.103 0.914 0.855
Se 0.936 0.632 0.382
Se 0.189 0.939 0.607
Se 0.059 0.543 0.129
Se 0.776 0.020 0.897
Se 0.862 0.942 0.628
Se 0.719 0.633 0.125
Se 0.420 0.798 0.870
Se 0.298 0.618 0.373
Se 0.514 0.905 0.623
Se 0.393 0.417 0.125
Se 0.082 0.243 0.878
Se 0.936 0.956 0.365
Se 0.030 0.868 0.098
Se 0.754 0.339 0.879
Se 0.610 0.950 0.383
Se 0.872 0.266 0.614
Se 0.701 0.961 0.129
Se 0.427 0.139 0.875
Se 0.285 0.970 0.369
Se 0.513 0.269 0.621
Se 0.374 0.746 0.120
O 0.304 0.327 0.437
O 0.505 0.553 0.555
O 0.641 0.667 0.446
O 0.166 0.219 0.546
Ti has 6 Se at 2.31–2.78 Å; Si has 4 Se/O at 1.64–2.36 Å.

The lowest states of the two searches for Ti3Si5Se14O2, in the potential:
group  atoms  Å³/atom  meV/atom
P1        48    23.19       0.0
P1        48    23.31       4.0
P1        48    23.21       6.5
P1        48    22.96      10.0
P1        48    23.05      11.4
P1        48    23.11      13.1
P1        48    23.55      13.4
P1        48    23.61      18.1
P1        48    23.45      19.7
P1        24    23.62      19.8
Cm        24    23.22      22.1
P1        48    22.29      23.2

The lowest of them:
P1; a 6.591, b 7.405, c 22.868, α 87.5, β 86.7, γ 89.3
Ti 0.429 0.611 0.059
Ti 0.434 0.105 0.061
Ti 0.653 0.639 0.566
Ti 0.437 0.886 0.685
Ti 0.435 0.384 0.689
Ti 0.658 0.140 0.565
Si 0.729 0.144 0.350
Si 0.566 0.403 0.411
Si 0.802 0.916 0.457
Si 0.388 0.609 0.285
Si 0.244 0.845 0.163
Si 0.575 0.333 0.215
Si 0.475 0.110 0.846
Si 0.288 0.354 0.909
Si 0.589 0.886 0.951
Si 0.241 0.622 0.784
Se 0.736 0.080 0.254
Se 0.224 0.360 0.008
Se 0.381 0.647 0.383
Se 0.899 0.390 0.377
Se 0.966 0.136 0.503
Se 0.250 0.354 0.253
Se 0.944 0.659 0.490
Se 0.203 0.857 0.262
Se 0.637 0.344 0.114
Se 0.117 0.105 0.128
Se 0.575 0.842 0.126
Se 0.108 0.608 0.121
Se 0.710 0.590 0.245
Se 0.273 0.875 0.996
Se 0.614 0.122 0.753
Se 0.459 0.393 0.507
Se 0.167 0.628 0.881
Se 0.132 0.117 0.869
Se 0.748 0.103 0.996
Se 0.108 0.381 0.743
Se 0.711 0.614 0.979
Se 0.110 0.877 0.746
Se 0.790 0.384 0.627
Se 0.302 0.141 0.626
Se 0.782 0.876 0.631
Se 0.310 0.644 0.620
Se 0.578 0.620 0.757
Se 0.485 0.908 0.501
O 0.803 0.962 0.386
O 0.507 0.215 0.379
O 0.585 0.940 0.880
O 0.514 0.301 0.879
Ti has 6 Se at 2.41–2.71 Å; Si has 4 Se/O at 1.63–2.31 Å.

The lowest states of the two searches for Ti3Si4Se13O, in the potential:
group  atoms  Å³/atom  meV/atom
Cm        21    23.50       0.0
Pc        42    23.11       2.7
P1        42    23.79       4.7
P1        42    23.61       5.9
P1        42    23.12       8.7
Cm        21    23.57       8.9
P1        21    23.29       9.9
P1        21    23.30       9.9
Pm        42    23.30      11.6
P1        42    23.18      11.6
P1        42    23.30      13.3
P1        42    23.90      14.2

The lowest of them:
Cm; a 14.126, b 3.533, c 19.783, α 90.0, β 91.7, γ 90.0
Ti 2a 0.087 0.500 0.093
Ti 2a 0.255 0.500 0.822
Ti 2a 0.167 0.000 0.956
Si 2a 0.407 0.000 0.238
Si 2a 0.049 0.500 0.359
Si 2a 0.470 0.000 0.530
Si 2a 0.344 0.000 0.686
Se 2a 0.148 0.000 0.165
Se 2a 0.013 0.000 0.002
Se 2a 0.417 0.000 0.126
Se 2a 0.148 0.000 0.380
Se 2a 0.317 0.500 0.273
Se 2a 0.061 0.000 0.567
Se 2a 0.416 0.000 0.423
Se 2a 0.425 0.500 0.737
Se 2a 0.321 0.000 0.574
Se 2a 0.335 0.000 0.889
Se 2a 0.198 0.000 0.729
Se 2a 0.244 0.500 0.025
Se 2a 0.100 0.500 0.865
O 2a 0.008 0.500 0.282
Ti has 5 or 6 Se at 2.37–2.75 Å; Si has 4 Se/O at 1.62–2.32 Å.

The lowest states of the two searches for Ti2Si4Se11O, in the potential:
group  atoms  Å³/atom  meV/atom
P1        36    23.41       0.0
P1        36    23.49       0.1
P1        36    23.41       0.4
P-1       36    23.24       0.6
P1        36    23.50       0.7
P1        36    23.39       1.0
P1        36    23.51       1.0
P1        36    23.42       3.1
P1        36    23.41       4.8
P1        36    23.51       4.9
P1        36    23.55       5.0
P1        36    23.48       5.6

The lowest of them:
P1; a 6.295, b 10.850, c 13.766, α 67.0, β 77.3, γ 88.3
Ti 0.575 0.777 0.000
Ti 0.507 0.126 0.007
Ti 0.066 0.272 0.006
Ti 0.013 0.630 0.000
Si 0.019 0.599 0.713
Si 0.033 0.335 0.290
Si 0.508 0.769 0.713
Si 0.557 0.136 0.295
Si 0.521 0.101 0.713
Si 0.615 0.782 0.291
Si 0.006 0.267 0.715
Si 0.057 0.628 0.284
Se 0.920 0.157 0.897
Se 0.653 0.244 0.113
Se 0.922 0.839 0.875
Se 0.664 0.568 0.127
Se 0.905 0.498 0.895
Se 0.679 0.902 0.110
Se 0.875 0.801 0.641
Se 0.677 0.267 0.370
Se 0.372 0.302 0.643
Se 0.881 0.474 0.639
Se 0.189 0.136 0.369
Se 0.425 0.659 0.894
Se 0.165 0.747 0.105
Se 0.416 0.336 0.884
Se 0.159 0.063 0.132
Se 0.407 0.001 0.895
Se 0.170 0.407 0.110
Se 0.387 0.976 0.637
Se 0.264 0.689 0.380
Se 0.382 0.640 0.638
Se 0.674 0.924 0.373
Se 0.883 0.144 0.636
O 0.058 0.466 0.320
O 0.806 0.673 0.317
Ti has 6 Se at 2.39–2.67 Å; Si has 4 Se/O at 1.64–2.32 Å.

The lowest states of the two searches for Ti3Si6Se16O2, in the potential:
group  atoms  Å³/atom  meV/atom
P-1       54    23.39       0.0
P1        54    23.19       1.4
P1        54    23.25       1.7
P1        54    23.34       2.1
P1        54    23.42       3.1
P1        54    23.41       3.1
P1        54    23.46       3.6
P1        54    23.41       3.7
P1        54    23.39       3.7
P1        54    23.30       4.6
P1        54    23.21       4.8
P1        54    23.32       5.0

The lowest of them:
P-1; a 10.817, b 10.823, c 12.863, α 74.1, β 81.4, γ 60.7
Ti 2i 0.189 0.978 0.501
Ti 2i 0.856 0.644 0.500
Ti 2i 0.479 0.688 0.501
Si 2i 0.408 0.645 0.209
Si 2i 0.738 0.666 0.215
Si 2i 0.084 0.320 0.214
Si 2i 0.270 0.043 0.786
Si 2i 0.374 0.313 0.212
Si 2i 0.939 0.010 0.790
Se 2i 0.045 0.255 0.392
Se 2i 0.724 0.575 0.394
Se 2i 0.387 0.922 0.376
Se 2i 0.626 0.592 0.130
Se 2i 0.288 0.892 0.142
Se 2i 0.946 0.912 0.131
Se 2i 0.711 0.919 0.395
Se 2i 0.618 0.414 0.609
Se 2i 0.388 0.244 0.393
Se 2i 0.946 0.087 0.608
Se 2i 0.055 0.591 0.377
Se 2i 0.282 0.746 0.627
Se 2i 0.013 0.770 0.872
Se 2i 0.691 0.447 0.873
Se 2i 0.962 0.565 0.143
Se 2i 0.413 0.807 0.871
O 2i 0.249 0.286 0.182
O 2i 0.694 0.840 0.183
Ti has 6 Se at 2.40–2.67 Å; Si has 4 Se/O at 1.64–2.30 Å.

The lowest states of the two searches for Ti3Si5Se15O, in the potential:
group  atoms  Å³/atom  meV/atom
P1        48    24.59       0.0
P1        48    23.53       0.2
P1        48    22.95       0.2
P1        48    22.98       0.3
P1        48    23.28       0.3
P1        48    23.51       0.4
P1        48    23.40       0.8
P1        48    24.66       1.0
P1        48    23.14       3.7
P1        48    24.39       3.9
P1        48    24.36       4.5
P1        24    24.66       6.6

The lowest of them:
P1; a 6.966, b 6.966, c 27.830, α 93.0, β 90.7, γ 118.8
Ti 0.081 0.053 0.241
Ti 0.070 0.968 0.010
Ti 0.099 0.553 0.240
Ti 0.600 0.571 0.241
Ti 0.571 0.469 0.010
Ti 0.581 0.071 0.241
Si 0.463 0.915 0.706
Si 0.036 0.521 0.047
Si 0.936 0.866 0.545
Si 0.410 0.012 0.794
Si 0.300 0.457 0.453
Si 0.963 0.415 0.705
Si 0.608 0.912 0.973
Si 0.436 0.366 0.545
Si 0.910 0.512 0.793
Si 0.800 0.957 0.453
Se 0.424 0.569 0.939
Se 0.988 0.776 0.469
Se 0.248 0.548 0.530
Se 0.908 0.716 0.185
Se 0.708 0.351 0.080
Se 0.271 0.914 0.297
Se 0.286 0.103 0.728
Se 0.415 0.098 0.959
Se 0.484 0.750 0.407
Se 0.253 0.072 0.591
Se 0.410 0.710 0.185
Se 0.228 0.336 0.063
Se 0.154 0.791 0.845
Se 0.266 0.413 0.296
Se 0.268 0.589 0.661
Se 0.934 0.080 0.939
Se 0.488 0.276 0.469
Se 0.748 0.047 0.530
Se 0.413 0.211 0.185
Se 0.222 0.865 0.080
Se 0.766 0.409 0.297
Se 0.786 0.603 0.727
Se 0.946 0.573 0.971
Se 0.984 0.250 0.407
Se 0.753 0.572 0.591
Se 0.914 0.214 0.185
Se 0.696 0.861 0.049
Se 0.656 0.294 0.845
Se 0.772 0.908 0.297
Se 0.767 0.088 0.661
O 0.521 0.885 0.762
O 0.021 0.385 0.761
Ti has 6 Se at 2.44–2.65 Å; Si has 4 Se/O at 1.66–2.32 Å.
